# A search for the full decomposition for S1: Ta4Se3O19

Its self-consistent runs, the preliminary ones and those for corrections included. Energies and band edges depend on the cutoff and k-points, and different programs and functionals share no zero
| Program | Functional | Cutoff (eV) | Cell | Å³/atom | k-points | Energy (eV) | Pressure (GPa) | Largest force (eV/Å) |
| --- | --- | --- | --- | --- | --- | --- | --- | --- |
| VASP | r2scan+rvv10 (spin) | 500 | O8 | 12.975 | 12 | −45.84282 |  | 0.6843 |
| VASP | r2scan+rvv10 (spin) | 600 | O8 | 16.454 | 12 | −46.56325 | 0.070 | 0.0352 |
| VASP | r2scan+rvv10 (spin) | 600 | O8 | 16.393 | 9 | −46.56359 | 0.007 | 0.0042 |
| VASP | r2scan+rvv10 | 500 | O8 | 16.393 | 9 | −40.87265 |  | 0.2181 |
| VASP | r2scan+rvv10 (spin) | 500 | O8 | 16.393 | 9 | −46.54343 |  | 0.1065 |
| VASP | r2scan+rvv10 (spin) | 500 | O8 | 16.393 | 9 | −46.54144 |  | 0.0978 |
| VASP | r2scan+rvv10 (spin) | 500 | O16 | 16.393 | 9 | −93.06972 |  | 0.0945 |
| VASP | r2scan+rvv10 (spin) | 500 | O16 | 16.393 | 10 | −93.08538 |  | 0.0902 |
| VASP | r2scan+rvv10 (spin) | 600 | O8 | 16.393 | 26 | −46.56325 | −0.108 | 0.0045 |
| VASP | r2scan+rvv10 (spin) | 500 | O8 | 12.975 | 24 | −45.84319 |  | 0.6848 |
| VASP | r2scan+rvv10 (spin) | 500 | O8 | 12.975 | 24 | −46.15198 |  | 0.6853 |
| VASP | r2scan+rvv10 (spin) | 500 | O16 | 12.975 | 22 | −92.15458 |  | 0.7489 |
| VASP | r2scan+rvv10 (spin) | 500 | Ta4O10 | 11.979 | 13 | −304.36861 |  | 0.1616 |
| VASP | r2scan+rvv10 | 600 | Ta4O10 | 11.812 | 12 | −304.39699 | 0.010 | 0.0257 |
| VASP | r2scan+rvv10 | 600 | Ta4O10 | 11.812 | 37 | −304.39515 | 0.002 | 0.0280 |
| VASP | r2scan+rvv10 (spin) | 500 | Ta8Se8O36 | 14.596 | 5 | −834.00848 |  | 0.1244 |
| VASP | r2scan+rvv10 | 600 | Ta8Se8O36 | 14.238 | 4 | −834.15866 | 0.045 | 0.0191 |
| VASP | r2scan+rvv10 | 600 | Ta8Se8O36 | 14.238 | 14 | −834.16024 | 0.007 | 0.0189 |
| VASP | r2scan+rvv10 (spin) | 500 | Ta6Se8 | 21.619 | 8 | −429.26224 |  | 0.3697 |
| VASP | r2scan+rvv10 | 600 | Ta6Se8 | 21.477 | 12 | −429.33036 | 0.017 | 0.0027 |
| VASP | r2scan+rvv10 (spin) | 500 | Ta6Se8 | 21.477 | 20 | −429.21981 |  | 0.1066 |
| VASP | r2scan+rvv10 | 500 | Ta6Se8 | 21.477 | 20 | −429.21827 |  | 0.1064 |
| VASP | r2scan+rvv10 | 600 | Ta6Se8 | 21.477 | 28 | −429.26875 | 0.156 | 0.2010 |
| VASP | r2scan+rvv10 | 600 | Ta6Se8 | 21.434 | 28 | −429.28279 | 0.005 | 0.0028 |
| VASP | r2scan+rvv10 (spin) | 500 | Ta4Se2 | 19.525 | 10 | −234.34947 |  | 0.3609 |
| VASP | r2scan+rvv10 (spin) | 600 | Ta4Se2 | 18.921 | 18 | −234.40317 | 0.018 | 0.0040 |
| VASP | r2scan+rvv10 (spin) | 600 | Ta4Se2 | 18.921 | 18 | −234.40317 | 0.019 | 0.0040 |
| VASP | r2scan+rvv10 (spin) | 500 | Ta4Se2 | 18.921 | 30 | −234.32244 |  | 0.0864 |
| VASP | r2scan+rvv10 | 500 | Ta4Se2 | 18.921 | 30 | −234.32242 |  | 0.0850 |
| VASP | r2scan+rvv10 | 600 | Ta4Se2 | 18.921 | 56 | −234.36006 | 0.177 | 0.0388 |
